# A pull to the peak of the stress for F1-1: Sc2SnI8

Its self-consistent runs, the preliminary ones and those for corrections included. Energies and band edges depend on the cutoff and k-points, and different programs and functionals share no zero. A gap that is reported also takes in k-points off these meshes
| Program | Functional | Cutoff (eV) | Cell | Å³/atom | k-points | Energy (eV) | Band edges on its mesh (eV) | Pressure (GPa) | Largest force (eV/Å) |
| --- | --- | --- | --- | --- | --- | --- | --- | --- | --- |
| Our DFT code | r2scan+rvv10 | 500 | Sc4Sn2I16 | 38.980 | 7 | −141073.82930 | 5.1714 7.1341 | −0.000 | 0.0018 |
| Our DFT code | r2scan+rvv10 | 500 | Sc4Sn2I16 | 38.980 | 31 | −141073.82875 | 5.2318 7.1225 | 0.000 | 0.0019 |
| Our DFT code | r2scan+rvv10 | 500 | Sc4Sn2I16 | 39.150 | 13 | −141073.82131 | 5.1462 7.0766 | −0.075 | 0.0011 |
| Our DFT code | r2scan+rvv10 | 500 | Sc4Sn2I16 | 39.543 | 13 | −141073.81693 | 5.0203 6.9633 | −0.196 | 0.0009 |
| Our DFT code | r2scan+rvv10 | 500 | Sc4Sn2I16 | 39.543 | 13 | −141073.81553 | 5.0064 6.9655 | −0.217 | 0.0019 |
| Our DFT code | r2scan+rvv10 | 500 | Sc4Sn2I16 | 39.148 | 13 | −141073.81512 | 5.1615 7.0716 | −0.030 | 0.0015 |
| Our DFT code | r2scan+rvv10 | 500 | Sc4Sn2I16 | 39.148 | 13 | −141073.81528 | 5.1449 7.0798 | −0.071 | 0.0012 |
| Our DFT code | r2scan+rvv10 | 500 | Sc4Sn2I16 | 39.148 | 13 | −141073.81624 | 5.1478 7.0779 | −0.069 | 0.0021 |
| Our DFT code | r2scan+rvv10 | 500 | Sc4Sn2I16 | 39.191 | 13 | −141073.82164 | 5.1327 7.0640 | −0.089 | 0.0013 |
| Our DFT code | r2scan+rvv10 | 500 | Sc4Sn2I16 | 39.802 | 13 | −141073.72144 | 4.8986 6.8870 | −0.318 | 0.0023 |
| Our DFT code | r2scan+rvv10 | 500 | Sc4Sn2I16 | 39.832 | 13 | −141073.72153 | 4.8891 6.8790 | −0.328 | 0.0015 |
| Our DFT code | r2scan+rvv10 | 500 | Sc4Sn2I16 | 40.642 | 13 | −141073.43151 | 4.5819 6.6498 | −0.590 | 0.0010 |
| Our DFT code | r2scan+rvv10 | 500 | Sc4Sn2I16 | 40.658 | 13 | −141073.43155 | 4.5768 6.6463 | −0.594 | 0.0013 |
| Our DFT code | r2scan+rvv10 | 500 | Sc4Sn2I16 | 41.437 | 13 | −141072.99287 | 4.2903 6.4344 | −0.827 | 0.0019 |
| Our DFT code | r2scan+rvv10 | 500 | Sc4Sn2I16 | 41.455 | 13 | −141072.99277 | 4.2867 6.4307 | −0.829 | 0.0010 |
| Our DFT code | r2scan+rvv10 | 500 | Sc4Sn2I16 | 42.208 | 13 | −141072.43036 | 4.0852 6.2329 | −1.032 | 0.0011 |
| Our DFT code | r2scan+rvv10 | 500 | Sc4Sn2I16 | 42.194 | 13 | −141072.43019 | 4.0897 6.2374 | −1.027 | 0.0013 |
| Our DFT code | r2scan+rvv10 | 500 | Sc4Sn2I16 | 42.888 | 13 | −141071.78662 | 3.9345 6.0121 | −1.102 | 0.0067 |
| Our DFT code | r2scan+rvv10 | 500 | Sc4Sn2I16 | 42.923 | 13 | −141071.78726 | 3.9213 6.0008 | −1.116 | 0.0032 |
| Our DFT code | r2scan+rvv10 | 500 | Sc4Sn2I16 | 43.610 | 13 | −141071.64895 | 3.8125 5.8720 | −0.539 | 0.0105 |
| Our DFT code | r2scan+rvv10 | 500 | Sc4Sn2I16 | 42.936 | 13 | −141071.80446 | 3.8763 6.0320 | −0.413 | 0.0077 |
| Our DFT code | r2scan+rvv10 | 500 | Sc4Sn2I16 | 41.889 | 13 | −141071.88572 | 4.1660 6.2907 | −0.133 | 0.0039 |
| Our DFT code | r2scan+rvv10 | 500 | Sc4Sn2I16 | 41.647 | 13 | −141071.89793 | 4.2323 6.3401 | −0.068 | 0.0094 |
| Our DFT code | r2scan+rvv10 | 500 | Sc4Sn2I16 | 41.593 | 13 | −141071.89966 | 4.2393 6.3464 | −0.066 | 0.0038 |
| Our DFT code | r2scan+rvv10 | 500 | Sc4Sn2I16 | 41.554 | 13 | −141071.89988 | 4.2491 6.3547 | −0.061 | 0.0018 |
| Our DFT code | r2scan+rvv10 | 500 | Sc4Sn2I16 | 41.530 | 13 | −141071.89986 | 4.2577 6.3619 | −0.058 | 0.0070 |
| Our DFT code | r2scan+rvv10 | 500 | Sc4Sn2I16 | 41.506 | 13 | −141071.89988 | 4.2630 6.3669 | −0.059 | 0.0024 |
| Our DFT code | r2scan+rvv10 | 500 | Sc4Sn2I16 | 41.520 | 13 | −141071.89992 | 4.2595 6.3632 | −0.066 | 0.0104 |
| Our DFT code | r2scan+rvv10 | 500 | Sc4Sn2I16 | 41.500 | 13 | −141071.89988 | 4.2654 6.3688 | −0.054 | 0.0080 |
| Our DFT code | r2scan+rvv10 | 500 | Sc4Sn2I16 | 41.502 | 13 | −141071.89992 | 4.2644 6.3682 | −0.055 | 0.0054 |
| Our DFT code | r2scan+rvv10 | 500 | Sc4Sn2I16 | 41.519 | 13 | −141071.89992 | 4.2594 6.3633 | −0.067 | 0.0051 |
| Our DFT code | r2scan+rvv10 | 500 | Sc4Sn2I16 | 41.508 | 13 | −141071.89994 | 4.2629 6.3665 | −0.058 | 0.0073 |
| Our DFT code | r2scan+rvv10 | 500 | Sc4Sn2I16 | 42.564 | 13 | −141072.11353 | 3.9999 6.1393 | −1.093 | 0.0050 |
| Our DFT code | r2scan+rvv10 | 500 | Sc4Sn2I16 | 43.272 | 13 | −141071.46899 | 3.8566 5.8545 | −1.060 | 0.0061 |
| Our DFT code | r2scan+rvv10 | 500 | Sc4Sn2I16 | 43.126 | 13 | −141071.47289 | 3.8942 5.8904 | −0.979 | 0.0043 |
| Our DFT code | r2scan+rvv10 | 500 | Sc4Sn2I16 | 42.793 | 13 | −141071.73611 | 3.9574 6.0679 | −0.538 | 0.0021 |
| Our DFT code | r2scan+rvv10 | 500 | Sc4Sn2I16 | 41.784 | 13 | −141071.80170 | 4.2298 6.3173 | −0.244 | 0.0058 |
| Our DFT code | r2scan+rvv10 | 500 | Sc4Sn2I16 | 41.956 | 13 | −141071.89991 | 4.1656 6.2840 | −0.220 | 0.0036 |
| Our DFT code | r2scan+rvv10 | 500 | Sc4Sn2I16 | 41.538 | 13 | −141071.91393 | 4.2716 6.3789 | −0.080 | 0.0046 |
| Our DFT code | r2scan+rvv10 | 500 | Sc4Sn2I16 | 41.470 | 13 | −141071.91504 | 4.2906 6.3971 | −0.075 | 0.0060 |
| Our DFT code | r2scan+rvv10 | 500 | Sc4Sn2I16 | 41.384 | 13 | −141071.91549 | 4.3139 6.4171 | −0.071 | 0.0070 |
| Our DFT code | r2scan+rvv10 | 500 | Sc4Sn2I16 | 41.380 | 13 | −141071.91550 | 4.3153 6.4188 | −0.066 | 0.0059 |
| Our DFT code | r2scan+rvv10 | 500 | Sc4Sn2I16 | 41.368 | 13 | −141071.91543 | 4.3189 6.4223 | −0.059 | 0.0073 |
| Our DFT code | r2scan+rvv10 | 500 | Sc4Sn2I16 | 41.376 | 13 | −141071.91550 | 4.3165 6.4197 | −0.064 | 0.0067 |
| Our DFT code | r2scan+rvv10 | 500 | Sc4Sn2I16 | 42.745 | 13 | −141071.95085 | 3.9585 6.0802 | −1.107 | 0.0048 |
| Our DFT code | r2scan+rvv10 | 500 | Sc4Sn2I16 | 43.099 | 13 | −141071.62497 | 3.8850 5.9209 | −1.105 | 0.0105 |
| Our DFT code | r2scan+rvv10 | 500 | Sc4Sn2I16 | 43.050 | 13 | −141071.62516 | 3.8982 5.9311 | −1.089 | 0.0049 |
